# Phonons of Tc3Pt7 in DFT: GdTc4Pt12

Calculated with VASP (r²SCAN+rVV10) and phonopy.

## The displacements

| Run | Atom | Displacement (Å) | Energy above the undisplaced cell (meV) | Restoring force over displacement (eV/Å²) | Electronic steps |
| --- | --- | --- | --- | --- | --- |
| 1 | Tc 1 | 0.0105 0.0105 0.0133 | 3.51 | 17.338 | 21 |
| 2 | Tc 1 | 0.0105 −0.0105 −0.0133 | 2.90 | 17.728 | 18 |
| 3 | Tc 13 | 0.0105 0.0105 0.0133 | 2.20 | 17.078 | 18 |
| 4 | Pt 25 | 0.0105 0.0105 0.0133 | 2.93 | 11.960 | 19 |
| 5 | Pt 25 | 0.0105 −0.0105 −0.0133 | 2.21 | 13.026 | 19 |
| 6 | Pt 29 | 0.0105 0.0105 0.0133 | 3.25 | 15.678 | 22 |
| 7 | Pt 29 | 0.0105 −0.0105 −0.0133 | 2.66 | 14.514 | 17 |
| 8 | Pt 29 | 0.0105 0.0105 −0.0133 | 2.53 | 12.563 | 19 |
| 9 | Pt 37 | 0.0105 0.0105 0.0133 | 2.96 | 14.883 | 19 |
| 10 | Pt 45 | 0.0105 0.0105 0.0133 | 2.25 | 11.042 | 21 |
| 11 | Tc 1 | −0.0105 −0.0105 −0.0133 | 3.38 | 16.929 | 17 |
| 12 | Tc 1 | −0.0105 0.0105 0.0133 | 4.32 | 18.238 | 19 |
| 13 | Tc 13 | −0.0105 −0.0105 −0.0133 | 4.59 | 16.445 | 20 |
| 14 | Pt 25 | −0.0105 −0.0105 −0.0133 | 1.88 | 11.879 | 17 |
| 15 | Pt 25 | −0.0105 0.0105 0.0133 | 3.02 | 12.952 | 17 |
| 16 | Pt 29 | −0.0105 −0.0105 −0.0133 | 2.99 | 15.259 | 17 |
| 17 | Pt 29 | −0.0105 0.0105 0.0133 | 3.24 | 14.714 | 21 |
| 18 | Pt 29 | −0.0105 −0.0105 0.0133 | 2.55 | 12.650 | 19 |
| 19 | Pt 37 | −0.0105 −0.0105 −0.0133 | 2.97 | 14.888 | 21 |
| 20 | Pt 45 | −0.0105 −0.0105 −0.0133 | 2.24 | 11.064 | 19 |

## The run that the report quotes

```
DAV:  12    -0.350051569333E+04   -0.29360E-03   -0.32645E-03 29872   0.148E-01    0.341E-01
DAV:  13    -0.350051573476E+04   -0.41436E-04   -0.78412E-04 30872   0.884E-02    0.269E-01
DAV:  14    -0.350051579054E+04   -0.55776E-04   -0.60389E-04 31552   0.849E-02    0.177E-01
DAV:  15    -0.350051572148E+04    0.69065E-04   -0.44932E-04 30992   0.715E-02    0.716E-02
DAV:  16    -0.350051573382E+04   -0.12344E-04   -0.16127E-04 30008   0.385E-02    0.613E-02
DAV:  17    -0.350051573299E+04    0.82652E-06   -0.30623E-05 26352   0.156E-02    0.574E-02
DAV:  18    -0.350051573122E+04    0.17782E-05   -0.26380E-06 13472   0.589E-03
   1 F= -.35005157E+04 E0= -.35003944E+04  d E =-.242675E+00
```

```
  FREE ENERGIE OF THE ION-ELECTRON SYSTEM (eV)
  ---------------------------------------------------
  free  energy   TOTEN  =     -3500.51573122 eV

  energy  without entropy=    -3500.27305601  energy(sigma->0) =    -3500.39439361
 POSITION                                       TOTAL-FORCE (eV/Angst)
 -----------------------------------------------------------------------------------
      6.74474     -1.69142     -3.89552         0.037216     -0.036995      0.004000
      6.74474      4.47831      3.89552         0.033255     -0.040857      0.000895
      6.74474      4.47831     -3.89552         0.036209     -0.050115      0.021807
     12.91448      4.47831     -3.89552         0.034633     -0.040348     -0.000297
     10.64805     -0.57501     -3.89552        -0.040230     -0.034070      0.000705
      4.47831     -0.57501     -3.89552        -0.040560     -0.034906      0.000574
     10.64805      5.59473     -3.89552        -0.038377     -0.034357      0.000748
     10.64805     -0.57501    -11.68657        -0.031318     -0.032800     -0.000366
      7.86116      6.74474     -3.89552         0.103404      0.054425      0.081999
     14.03089      6.74474     -3.89552         0.039831      0.036643      0.001588
      7.86116      0.57501     -3.89552         0.039658      0.033856     -0.001168
      7.86116      6.74474      3.89552         0.040937      0.032920     -0.000789
      6.18028      6.18028     -5.69302        -0.156096     -0.155577     -0.191503
     12.33947      6.16974     -5.70634        -0.000836      0.000374      0.075298
      6.16974      0.00000     -5.70634         0.000544     -0.000432      0.075992
      6.16974      6.16974      2.08471         0.000304      0.000378      0.075847
      6.16974      6.16974     -2.08471        -0.001248     -0.000651     -0.055018
     12.33947      6.16974     -2.08471        -0.001239     -0.001914     -0.075356
      6.16974      0.00000     -2.08471        -0.001564     -0.001011     -0.074672
      6.16974      6.16974      5.70634        -0.002389     -0.002671     -0.071742
     11.76446      7.86116     -3.89552        -0.034344      0.040032     -0.000452
     11.76446      1.69142    -11.68657        -0.050759      0.083918      0.058491
     11.76446      1.69142     -3.89552        -0.033650      0.040767     -0.000831
      5.59473      1.69142     -3.89552        -0.033876      0.041823     -0.001474
      1.84106      0.58217      0.00000        -0.021413     -0.040040      0.004716
      8.01079      0.58217     -0.00000        -0.009062     -0.039008      0.001394
      8.01079      0.58217     -7.79105        -0.012774     -0.036845     -0.000498
      8.01079      6.75191      0.00000        -0.010637     -0.037697     -0.000799
      4.94835      3.74103      2.01022         0.006087     -0.014510     -0.001884
      4.94835     -2.42870     -5.78083         0.002516     -0.012046     -0.002684
     11.11808      3.74103     -5.78083         0.005737     -0.013315     -0.002678
      4.94835      3.74103     -5.78083         0.028917      0.029884     -0.001219
      6.75191     -1.84106     -7.79105        -0.037548      0.014203      0.000063
      6.75191      4.32868      0.00000        -0.037085      0.010642     -0.000752
      6.75191      4.32868     -7.79105        -0.042941      0.023006      0.012364
     12.92164      4.32868     -7.79105        -0.037133      0.012512     -0.001023
      3.08487      3.08487      3.89552         0.003394      0.000888      0.002892
      3.08487     -3.08487     -3.89552         0.001322     -0.000367     -0.000486
      9.25460      3.08487     -3.89552         0.000422     -0.001427      0.001348
      3.08487      3.08487     -3.89552         0.001950      0.001761     -0.001964
      5.58756      1.84106     -0.00000         0.037201     -0.011934     -0.000297
     11.75730      1.84106      0.00000         0.041261     -0.022185      0.007117
     11.75730      1.84106     -7.79105         0.037750     -0.011521     -0.000128
     11.75730      8.01079     -0.00000         0.039614     -0.007160      0.001512
      3.08487      3.08487      0.00000         0.001706      0.002185     -0.000576
      9.25460      3.08487      0.00000        -0.000013     -0.001230     -0.000759
      9.25460      3.08487     -7.79105        -0.000254      0.000252      0.001490
      9.25460      9.25460      0.00000         0.004314      0.001356      0.001245
      9.91077      7.39112     -5.78083        -0.007182     -0.005152     -0.002518
     16.08050      7.39112     -5.78083         0.007022     -0.016681      0.000360
      9.91077      1.22139     -5.78083        -0.013153     -0.003310     -0.002991
      9.91077      7.39112      2.01022        -0.014335     -0.006078     -0.001347
     13.56086      2.42870     -9.80126        -0.004822      0.017489      0.006686
     13.56086      8.59844     -2.01022        -0.006035      0.013808      0.001998
      7.39112      2.42870     -2.01022        -0.004397      0.011584      0.004504
     13.56086      2.42870     -2.01022        -0.005691      0.013686      0.003364
      7.39112     -3.74103     -5.78083         0.009242      0.046386      0.000352
      7.39112      2.42870      2.01022        -0.005832      0.015266     -0.001731
      7.39112      2.42870     -5.78083        -0.009715      0.015405     -0.002812
     13.56086      2.42870     -5.78083        -0.004274      0.013360     -0.002156
      9.91077      7.39112     -2.01022        -0.006279     -0.002010      0.007237
      9.91077      1.22139     -9.80126        -0.016205     -0.002742      0.004895
      9.91077      1.22139     -2.01022        -0.013413     -0.007158      0.003708
      3.74103      1.22139     -2.01022        -0.014272     -0.003763      0.000648
      8.59844     -1.22139     -5.78083         0.013596      0.005772     -0.003379
      8.59844      4.94835      2.01022         0.014939      0.007450     -0.001325
      8.59844      4.94835     -5.78083         0.019381      0.004481     -0.000367
     14.76817      4.94835     -5.78083         0.020597      0.006388     -0.002065
     11.11808      9.91077     -2.01022         0.007686     -0.013489      0.004071
     11.11808      3.74103     -9.80126         0.003673     -0.008224      0.006087
     11.11808      3.74103     -2.01022         0.005725     -0.012718      0.002171
      4.94835      3.74103     -2.01022         0.003651     -0.016615      0.003736
     10.49841     -0.58217     -7.79105         0.011135      0.037240     -0.000066
     10.49841      5.58756      0.00000         0.012640      0.037756     -0.001107
     10.49841      5.58756     -7.79105         0.012329      0.037792      0.000515
     16.66815      5.58756     -7.79105         0.024688      0.042928      0.014513
      8.59844     -1.22139     -2.01022         0.013049      0.006915      0.002776
      2.42870     -1.22139     -2.01022         0.012987      0.005716      0.003042
      8.59844      4.94835     -2.01022         0.018165      0.006353      0.005103
      8.59844     -1.22139     -9.80126         0.012264      0.006330      0.003431
 -----------------------------------------------------------------------------------
    total drift:                                0.000132      0.000439      0.002879
```

## Frequencies at the wave vectors that the supercell holds, in THz

(0.500, 0.000, 0.500): 1.92 2.10 2.18 2.31 2.31 2.44 2.44 2.53 2.63 3.07 3.12 3.17 3.21 3.26 3.42 3.46 3.48 3.48 3.57 3.63 3.83 3.86 3.91 3.91 3.99 4.07 4.16 4.25 4.26 4.33 4.44 4.48 4.62 4.68 4.70 4.88 4.93 4.95 4.99 5.04 5.13 5.43 5.48 5.60 5.66 5.70 5.71 5.79 6.24 6.29 6.48 6.52 6.69 7.43 7.57 7.74 7.94 8.07 8.25 8.72

(0.500, 0.500, 0.000): 2.37 2.38 2.38 2.50 2.54 2.56 2.71 2.76 2.76 2.91 2.91 2.99 3.17 3.17 3.21 3.40 3.41 3.41 3.44 3.54 3.56 3.70 3.76 3.99 3.99 4.10 4.10 4.20 4.37 4.37 4.41 4.55 4.64 4.75 4.75 5.01 5.02 5.02 5.10 5.28 5.28 5.36 5.36 5.47 5.54 5.63 5.63 5.84 6.13 6.37 6.37 6.61 6.78 7.49 7.49 7.95 7.95 7.96 8.04 8.86
